# Local structure and the atoms' vibrations: V2Fe5Te2S8, polymorph S651

The nominal charges in V2Fe5Te2S8 are V +5, Fe +2, Te -2 and S -2.

Local structure and the atoms' vibrations of polymorph S651: near contacts, from the learned potential's harmonic phonons
| Pair | Contacts in the primitive cell | Mean length (Å) | Static variance (Å²) | Thermal σ² at 20 K (Å²) | At 300 K | Range of lengths (Å) | Range of σ² at 300 K |
| --- | --- | --- | --- | --- | --- | --- | --- |
| V–S | 24 | 2.453 | 0.0052 | 0.0034 | 0.0075 | 2.370 to 2.565 | 0.0055 to 0.0101 |
| Fe–S | 60 | 2.489 | 0.0001 | 0.0039 | 0.0097 | 2.469 to 2.505 | 0.0088 to 0.0109 |
| Te–S from 3.27 Å | 4 | 3.284 | 0.0002 | 0.0046 | 0.0223 | 3.271 to 3.298 | 0.0220 to 0.0226 |
| Te–S from 3.66 Å | 8 | 3.675 | 0.0002 | 0.0056 | 0.0357 | 3.661 to 3.690 | 0.0355 to 0.0359 |
| V–Fe | 4 | 2.969 | 0.0000 | 0.0044 | 0.0150 | 2.963 to 2.974 | 0.0148 to 0.0152 |
| Fe–Fe from 2.90 Å | 6 | 2.905 | 0.0000 | 0.0042 | 0.0141 | 2.899 to 2.913 | 0.0131 to 0.0148 |
| Fe–Fe from 3.48 Å | 36 | 3.508 | 0.0010 | 0.0050 | 0.0199 | 3.475 to 3.576 | 0.0173 to 0.0209 |
| Te–Te from 2.73 Å | 2 | 2.728 | 0.0000 | 0.0015 | 0.0042 | 2.726 to 2.730 | 0.0041 to 0.0042 |
| Te–Te from 2.98 Å | 4 | 3.048 | 0.0040 | 0.0035 | 0.0246 | 2.985 to 3.111 | 0.0233 to 0.0261 |
| Te–Te from 3.48 Å | 4 | 3.475 | 0.0000 | 0.0071 | 0.0698 | 3.475 to 3.475 | 0.0674 to 0.0718 |

The atoms' vibrations in S651, where β is the reduced partition function ratio for a nominal isotope one unit heavier than the element's mean mass
| Element | Kinetic energy at 300 K (meV) | Mean force constant (N/m) | 1000 ln β per mass unit at 300 K | At 600 K |
| --- | --- | --- | --- | --- |
| S | 43.51 | 124 | 5.54 | 1.42 |
| V | 41.43 | 110 | 1.97 | 0.50 |
| Fe | 40.31 | 69 | 1.04 | 0.26 |
| Te | 39.48 | 72 | 0.21 | 0.05 |

Limits and warnings
The motion is harmonic, so the peaks are symmetric. These values have no error bar of their own.
For these phonons DFT's structure of S651 was relaxed afresh in the learned potential, which changed it by −0.5% in volume and up to 0.69 Å in an atom's place. The phonons are those of the result, which can differ from the search's structure too.
With the force constants interpolated between the supercell's own wave vectors, S651 has imaginary modes down to 2.01i THz, which are left out of any sum that meets them. At q = (1/5, −4/15, 4/15) in the conventional cell's reciprocal axes, interpolation gives 2.01i THz, and a supercell that holds that wave vector gives 2.00i THz. So the structure may distort when cold, and values that hang on the lowest modes are unsure.
The potential has no spins, so magnetic order, its heat capacity and its coupling to the lattice are left out.
In S651 44% of the rms force at 600 K isn't harmonic, so its values at that temperature and above are rough.
For Te in S651 46% of the rms force isn't harmonic at 300 K, so that element's motion is rough from there.
No separate long-range electric term is added to the phonons, so the splitting of longitudinal from transverse optical modes is missing at Γ and rough near it.
A shell ends at the widest gap in its distances that begins within 1.35 times the shortest. For loose contacts a small change of structure can move that end far, so their counts and means can't be compared between polymorphs. The Te–S contacts stop at 3.690 Å, and the next is at 4.772 Å.

Wall time and hardware
The phonons, the pair distributions and the neutron spectra together, in the learned potential, for S651 (34 atoms in the cell): 46 s on one H100 and 20 CPU cores, both shared with up to five other calculations.


Relaxed in the learned potential, S651 has the same structure as S693 and S604, with no atom over 0.01 Å from its counterpart. So
  these values are that one structure's, and can't tell those polymorphs apart.